# Excerpts of the magnetic runs: V3Sn5ClO12

The nominal charges in V3Sn5ClO12 are V +5, Sn +2, Cl -1 and O -2.

Starting structure, polymorph F2 (state F2-1), from a relaxation in r²SCAN+rVV10 that didn't meet its tolerances
atoms  volume (Å³ an atom)
42     13.265

Our DFT code, linear response in r²SCAN+U, polymorph F2, in a first state, with U in = V 4.0 eV, cell repeated 2×1×1
Crystal: 84 atoms, lattice volume = 1114.270 Å³
V (atom 26 and its equivalents): n₀ = 3.2027, χ₀ = -0.3906 eV⁻¹, χ = -0.1227 eV⁻¹, U = 5.593 eV
V (atom 27 and its equivalents): n₀ = 3.1255, χ₀ = -0.2090 eV⁻¹, χ = -0.1086 eV⁻¹, U = 4.421 eV
V (atom 28 and its equivalents): n₀ = 3.1644, χ₀ = -0.2950 eV⁻¹, χ = -0.1192 eV⁻¹, U = 4.923 eV
V (atom 29 and its equivalents): n₀ = 3.1424, χ₀ = -0.2417 eV⁻¹, χ = -0.1113 eV⁻¹, U = 4.834 eV
V (atom 30 and its equivalents): n₀ = 3.1372, χ₀ = -0.8241 eV⁻¹, χ = -0.1262 eV⁻¹, U = 6.614 eV
V (atom 31 and its equivalents): n₀ = 3.1675, χ₀ = -0.4224 eV⁻¹, χ = -0.1220 eV⁻¹, U = 5.688 eV

Our DFT code, linear response in r²SCAN+U, polymorph F2, in the lowest state of an earlier search, with U in = V 5.35 eV, cell repeated 2×1×1
Crystal: 84 atoms, lattice volume = 1114.270 Å³
V (atom 26 and its equivalents): n₀ = 3.1613, χ₀ = -0.3764 eV⁻¹, χ = -0.1217 eV⁻¹, U = 5.563 eV
V (atom 27 and its equivalents): n₀ = 3.0772, χ₀ = -0.1897 eV⁻¹, χ = -0.1048 eV⁻¹, U = 4.268 eV
V (atom 28 and its equivalents): n₀ = 3.1179, χ₀ = -0.2196 eV⁻¹, χ = -0.1128 eV⁻¹, U = 4.309 eV
V (atom 29 and its equivalents): n₀ = 3.0986, χ₀ = -0.1972 eV⁻¹, χ = -0.1056 eV⁻¹, U = 4.402 eV
V (atom 30 and its equivalents): n₀ = 3.1162, χ₀ = -0.1992 eV⁻¹, χ = -0.1057 eV⁻¹, U = 4.442 eV
V (atom 31 and its equivalents): n₀ = 3.1272, χ₀ = -0.2207 eV⁻¹, χ = -0.1121 eV⁻¹, U = 4.386 eV

Our DFT code, linear response in r²SCAN+U, polymorph F2, in the lowest state of the search below, with U in = V 4.56 eV, cell repeated 2×1×1
Crystal: 84 atoms, lattice volume = 1114.270 Å³
V (atom 26 and its equivalents): n₀ = 3.1850, χ₀ = -0.3822 eV⁻¹, χ = -0.1223 eV⁻¹, U = 5.562 eV
V (atom 27 and its equivalents): n₀ = 3.1056, χ₀ = -0.1986 eV⁻¹, χ = -0.1069 eV⁻¹, U = 4.320 eV
V (atom 28 and its equivalents): n₀ = 3.1470, χ₀ = -0.2455 eV⁻¹, χ = -0.1156 eV⁻¹, U = 4.565 eV
V (atom 29 and its equivalents): n₀ = 3.1258, χ₀ = -0.2137 eV⁻¹, χ = -0.1083 eV⁻¹, U = 4.552 eV
V (atom 30 and its equivalents): n₀ = 3.1401, χ₀ = -0.2935 eV⁻¹, χ = -0.1125 eV⁻¹, U = 5.449 eV
V (atom 31 and its equivalents): n₀ = 3.1551, χ₀ = -0.2717 eV⁻¹, χ = -0.1158 eV⁻¹, U = 4.924 eV



Occupation-matrix control in r²SCAN+U, polymorph F2, V with 1 electrons on one of the cell's six V ions, over which the whole cell's energy is shared, while the others start as they last ended: 5 of 5 starts converged (the shell has 5 high-spin fillings), and the lowest 5 are listed
start            above lowest (eV an ion)  gap (eV)  moments (μB)
↑ z2, ↓ none     0.0000                    0.00      O |m| 0.00 to 0.18 V |m| 0.78 to 1.55
↑ yz, ↓ none     0.0001                    0.00      O |m| 0.00 to 0.18 V |m| 0.79 to 1.55
↑ x2-y2, ↓ none  0.0001                    0.00      O |m| 0.00 to 0.18 V |m| 0.79 to 1.55
↑ xz, ↓ none     1.1187                    0.00      O |m| 0.00 to 0.18 V |m| 0.37 to 1.55
↑ xy, ↓ none     1.1187                    0.00      O |m| 0.00 to 0.18 V |m| 0.38 to 1.55

Occupation-matrix control in r²SCAN+U, polymorph F2, V with 0 electrons on five of the cell's six V ions, over which the whole cell's energy is shared, while the others start as they last ended: 1 of 1 starts converged (the shell has 1 high-spin filling), and the lowest 1 are listed. Heights are counted from the state that the search began with, which lies below them all
start           above lowest (eV an ion)  gap (eV)  moments (μB)
↑ none, ↓ none  0.3121                    0.00      O |m| 0.00 to 0.18 V |m| 0.00 to 1.55

Our DFT code, U-ramping in r²SCAN+U, polymorph F2 (some columns)
ramp step   1: up U = 0.0000 eV  F+E_penalty+E_count = -93721.14786949 eV  (n_scf = 36, accepted)
ramp step   2: up U = 0.2500 eV  F+E_penalty+E_count = -93720.12161048 eV  (n_scf = 17, accepted)
ramp step   3: up U = 0.5000 eV  F+E_penalty+E_count = -93719.10572636 eV  (n_scf = 19, accepted)
ramp step   4: up U = 1.0000 eV  F+E_penalty+E_count = -93717.10326416 eV  (n_scf = 21, accepted)
ramp step   5: up U = 1.5000 eV  F+E_penalty+E_count = -93715.13844359 eV  (n_scf = 23, accepted)
ramp step   6: up U = 2.2500 eV  F+E_penalty+E_count = -93712.26225760 eV  (n_scf = 30, accepted)
ramp step   7: up U = 3.0000 eV  F+E_penalty+E_count = -93709.48496395 eV  (n_scf = 40, rejected: om_jump)
ramp step   8: up U = 2.6250 eV  F+E_penalty+E_count = -93710.85924770 eV  (n_scf = 34, accepted)
ramp step   9: up U = 3.0000 eV  F+E_penalty+E_count = -93709.48496395 eV  (n_scf = 36, accepted)
ramp step  10: up U = 3.7500 eV  F+E_penalty+E_count = -93706.81588415 eV  (n_scf = 42, accepted)
ramp step  11: up U = 4.5000 eV  F+E_penalty+E_count = -93704.28122651 eV  (n_scf = 46, rejected: om_jump)
ramp step  12: up U = 4.1250 eV  F+E_penalty+E_count = -93705.52680735 eV  (n_scf = 43, rejected: om_jump)
ramp step  13: up U = 3.9375 eV  F+E_penalty+E_count = -93706.16570349 eV  (n_scf = 36, accepted)
ramp step  14: up U = 4.1250 eV  F+E_penalty+E_count = -93705.52680735 eV  (n_scf = 42, accepted)
(the later steps, up to the full U, are left out; the next table has where the ramp ended)

The routes to the ground state at that U, polymorph F2. Each is named for its start, which the run is free to leave. The fillings tried have the nominal charge's count of electrons, or one within an electron of it. Where none of them beat the state that the search began with, an element's lowest filling is that state's
route                          E (eV)        gap (eV)  moments (μB)
lowest of all                  -93704.08258  0.0       O |m| 0.00 to 0.18 V +0.79,+1.55,+1.55,+1.51,+1.50,+1.52
each element's lowest filling  -93704.08258  0.0       O |m| 0.00 to 0.18 V +0.79,+1.55,+1.55,+1.51,+1.50,+1.52
Our code's search              -93703.92208  0.0       O |m| 0.00 to 0.18 V +0.79,+1.55,+1.55,+1.52,+0.98,+1.52
U-ramping                      -93704.08256  0.0       O |m| 0.00 to 0.18 V +0.79,+1.55,+1.55,+1.51,+1.50,+1.52

The state that goes on, after relaxation of the cell and atoms in r²SCAN+U+D4, polymorph F2
state      atoms  volume (Å³ an atom)  space group  E (eV)        gap (eV)  moments (μB)
filling 1  42     13.422               P1           -93708.80336  0.0       O |m| 0.00 to 0.20 V +0.80,+1.56,+1.56,+1.54,+1.55,+1.55

The primitive cell to which the supercells and wavevectors below refer, and its spins, polymorph F2
a =   6.2597  -0.0080  -0.0012  (Å; length 6.260)
b =  -1.5501   7.2023  -0.0281  (Å; length 7.367)
c =  -1.5564  -2.3785  12.5168  (Å; length 12.836)
element  fractional position   moment (μB)
V        0.6413 0.1119 0.4298  +0.80
V        0.7353 0.0462 0.8647  +1.56
V        0.9462 0.4387 0.2883  +1.56
V        0.4015 0.6807 0.9072  +1.54
V        0.1204 0.3920 0.0677  +1.55
V        0.4235 0.4354 0.2875  +1.55




Our DFT code, HSE06, polymorph F2, the lowest order, run in supercell 101/011/002
Crystal: 84 atoms, lattice volume = 1127.442 Å³
Magnetization: 12.0000 μB (382.0000 up, 370.0000 down)
Absolute magnetization: 23.7751 μB (∫|ρ↑−ρ↓|, with the PAW one-centre terms)
E sigma→0 (E₀):  -187079.164609 eV

Our DFT code, HSE06, polymorph F2, a rival (uuuduudddudd in 101/011/002), run in supercell 101/011/002
Crystal: 84 atoms, lattice volume = 1127.442 Å³
Magnetization: 0.0000 μB (376.0000 up, 376.0000 down)
Absolute magnetization: 23.6999 μB (∫|ρ↑−ρ↓|, with the PAW one-centre terms)
E sigma→0 (E₀):  -187079.176351 eV

That rival above the lowest order, polymorph F2. It is the closest among the orders that fit one supercell with the lowest, kept their moments before the hybrid and differ from it in the fitted pairs' alignments. The hybrid's difference is rounded to a hundredth of a meV
functional  meV a primitive cell
r²SCAN+U    1.045
HSE06       -5.870
a hybrid run here has next to no gap, so its net moment needn't follow its count of spins, and the difference can include a change of band filling



The lowest order after its own relaxation in r²SCAN+U+D4, polymorph F2. A supercell has its own k-mesh, so this energy doesn't compare with the primitive cell's
state         atoms  volume (Å³ an atom)  space group  E (eV)         gap (eV)  moments (μB)
lowest order  84     13.449               P1           -187417.58526  0.0       O |m| 0.00 to 0.19 V |m| 0.80 to 1.56


Our DFT code, the lowest of the runs with spin–orbit coupling, polymorph F2. Fully relativistic potentials give this energy a zero of its own.
  R²SCAN+U gives a shell that isn't half full too little orbital moment, in an f shell by several times, so its orbital and total
  moments here are unreliable
Magnetization: |M| = 11.9962 μB,  M = (+11.9888, +0.1514, +0.3913) μB
E sigma→0 (E₀):  -187191.495918 eV
--- Hubbard shell moments (per corrected site; Tr N in electrons; μ in μ_B) ---
  shell 0 (V): Tr N=3.1722  μ_S=(+1.2723, +0.0160, +0.0415)  μ_L=(-0.0120, -0.0001, -0.0003)  μ=(+1.2603, +0.0159, +0.0412)
  shell 1 (V): Tr N=3.0956  μ_S=(+1.9933, +0.0251, +0.0650)  μ_L=(-0.0319, -0.0066, -0.0074)  μ=(+1.9614, +0.0185, +0.0576)
  shell 2 (V): Tr N=3.1303  μ_S=(+1.9915, +0.0251, +0.0649)  μ_L=(-0.0385, -0.0015, -0.0021)  μ=(+1.9529, +0.0236, +0.0628)
  shell 3 (V): Tr N=3.0998  μ_S=(+1.9943, +0.0252, +0.0650)  μ_L=(-0.0298, -0.0084, -0.0095)  μ=(+1.9645, +0.0168, +0.0555)
  shell 4 (V): Tr N=3.1078  μ_S=(+1.9894, +0.0251, +0.0650)  μ_L=(-0.0305, -0.0040, +0.0007)  μ=(+1.9589, +0.0211, +0.0657)
  (the other shells' lines are left out)



On the structure relaxed in HSE06+D4, polymorph F2 (84 atoms, P1, 13.08 Å³ an atom). The gaps are between the points of a coarse k-mesh, and so are upper limits
method and order          E (eV)         gap (eV)  net moment (μB)  moments (μB)
HSE06+D4, lowest order    -187099.083    0.0       12.0             O |m| 0.00 to 0.11 V |m| 0.69 to 1.51
HSE06+D4, parallel spins  -187098.90294  0.0       22.0             O |m| 0.00 to 0.10 V |m| 0.69 to 1.51


Starting structure, polymorph S420, as r²SCAN+rVV10 relaxed it
atoms  volume (Å³ an atom)
42     14.115

Our DFT code, linear response in r²SCAN+U, polymorph S420, in a first state, with U in = V 4.0 eV, cell repeated 2×1×1
Crystal: 84 atoms, lattice volume = 1185.663 Å³
V (atom 26 and its equivalents): n₀ = 3.1318, χ₀ = -0.2215 eV⁻¹, χ = -0.1131 eV⁻¹, U = 4.326 eV
V (atom 27 and its equivalents): n₀ = 3.1734, χ₀ = -0.2170 eV⁻¹, χ = -0.1113 eV⁻¹, U = 4.379 eV
V (atom 28 and its equivalents): n₀ = 3.1980, χ₀ = -0.2283 eV⁻¹, χ = -0.1150 eV⁻¹, U = 4.315 eV
V (atom 29 and its equivalents): n₀ = 3.1726, χ₀ = -0.2207 eV⁻¹, χ = -0.1122 eV⁻¹, U = 4.386 eV
V (atom 30 and its equivalents): n₀ = 3.1771, χ₀ = -0.2176 eV⁻¹, χ = -0.1113 eV⁻¹, U = 4.392 eV
V (atom 31 and its equivalents): n₀ = 3.1750, χ₀ = -0.2286 eV⁻¹, χ = -0.1137 eV⁻¹, U = 4.419 eV

Our DFT code, linear response in r²SCAN+U, polymorph S420, in the lowest state of the search below, with U in = V 4.37 eV, cell repeated 2×1×1
Crystal: 84 atoms, lattice volume = 1185.663 Å³
V (atom 26 and its equivalents): n₀ = 3.1176, χ₀ = -0.2169 eV⁻¹, χ = -0.1122 eV⁻¹, U = 4.307 eV
V (atom 27 and its equivalents): n₀ = 3.1598, χ₀ = -0.2125 eV⁻¹, χ = -0.1103 eV⁻¹, U = 4.359 eV
V (atom 28 and its equivalents): n₀ = 3.1840, χ₀ = -0.2253 eV⁻¹, χ = -0.1141 eV⁻¹, U = 4.323 eV
V (atom 29 and its equivalents): n₀ = 3.1584, χ₀ = -0.2161 eV⁻¹, χ = -0.1112 eV⁻¹, U = 4.367 eV
V (atom 30 and its equivalents): n₀ = 3.1635, χ₀ = -0.2130 eV⁻¹, χ = -0.1103 eV⁻¹, U = 4.370 eV
V (atom 31 and its equivalents): n₀ = 3.1610, χ₀ = -0.2231 eV⁻¹, χ = -0.1127 eV⁻¹, U = 4.390 eV

U by element, polymorph S420. The U used comes from the state before the last search, as the mean over that element's sites, and the last column is how far it moves when recalculated in that search's lowest state
element  U used (eV)  from             change (eV)
V        4.37         linear response  -0.02

Occupation-matrix control in r²SCAN+U, polymorph S420, V with 0 electrons: 1 of 1 starts converged (the shell has 1 high-spin filling), and the lowest 1 are listed. Heights are counted from the state that the search began with, which lies below them all
start           above lowest (eV an ion)  gap (eV)  moments (μB)
↑ none, ↓ none  1.8971                    1.73      V |m| 0.00 to 0.00

Our DFT code, U-ramping in r²SCAN+U, polymorph S420 (some columns)
ramp step   1: up U = 0.0000 eV  F+E_penalty+E_count = -93720.12717287 eV  (n_scf = 30, accepted)
ramp step   2: up U = 0.2500 eV  F+E_penalty+E_count = -93719.23191549 eV  (n_scf = 17, accepted)
ramp step   3: up U = 0.5000 eV  F+E_penalty+E_count = -93718.35331951 eV  (n_scf = 18, accepted)
ramp step   4: up U = 1.0000 eV  F+E_penalty+E_count = -93716.63801655 eV  (n_scf = 22, accepted)
ramp step   5: up U = 1.5000 eV  F+E_penalty+E_count = -93714.96919808 eV  (n_scf = 24, accepted)
ramp step   6: up U = 2.2500 eV  F+E_penalty+E_count = -93712.53724116 eV  (n_scf = 26, accepted)
ramp step   7: up U = 3.0000 eV  F+E_penalty+E_count = -93710.17772343 eV  (n_scf = 28, accepted)
ramp step   8: up U = 3.7500 eV  F+E_penalty+E_count = -93707.88185796 eV  (n_scf = 30, accepted)
ramp step   9: up U = 4.3700 eV  F+E_penalty+E_count = -93706.02820531 eV  (n_scf = 31, accepted)

The routes to the ground state at that U, polymorph S420. Each is named for its start, which the run is free to leave. The fillings tried have the nominal charge's count of electrons, or one within an electron of it. Where none of them beat the state that the search began with, an element's lowest filling is that state's
route                          E (eV)        gap (eV)  moments (μB)
lowest of all                  -93706.0539   1.947     V +1.53,+1.55,+1.48,-1.53,+1.55,+1.52
each element's lowest filling  -93706.02811  1.938     V +1.54,+1.55,+1.48,+1.56,+1.56,+1.52
Our code's search              -93706.0539   1.947     V +1.53,+1.55,+1.48,-1.53,+1.55,+1.52
U-ramping                      -93706.02821  1.937     V +1.54,+1.55,+1.48,+1.56,+1.56,+1.52

The state that goes on, after relaxation of the cell and atoms in r²SCAN+U+D4, polymorph S420
state      atoms  volume (Å³ an atom)  space group  E (eV)        gap (eV)  moments (μB)
filling 1  42     14.311               P1           -93710.20672  1.915     V +1.55,+1.57,+1.54,+1.58,+1.58,+1.57

The primitive cell to which the supercells and wavevectors below refer, and its spins, polymorph S420
a =   6.3133   0.0020   0.0232  (Å; length 6.313)
b =  -1.5490   8.8908  -0.0276  (Å; length 9.025)
c =  -2.5855  -1.7417  10.7027  (Å; length 11.147)
element  fractional position   moment (μB)
V        0.1848 0.6207 0.0785  +1.55
V        0.0358 0.9120 0.1764  +1.57
V        0.6462 0.8147 0.8729  +1.54
V        0.6735 0.6155 0.0547  +1.58
V        0.5577 0.9095 0.1782  +1.58
V        0.1452 0.8006 0.8823  +1.57


The order that is called the lowest from here on, polymorph S420
uuuduu in 100/010/001


Our DFT code, HSE06, polymorph S420, the lowest order, run in supercell 100/010/002
Crystal: 84 atoms, lattice volume = 1202.137 Å³
Magnetization: 16.0000 μB (384.0000 up, 368.0000 down)
Absolute magnetization: 25.0220 μB (∫|ρ↑−ρ↓|, with the PAW one-centre terms)
E sigma→0 (E₀):  -187080.093850 eV

Our DFT code, HSE06, polymorph S420, a rival (uudduddduudu in 100/010/002), run in supercell 100/010/002
Crystal: 84 atoms, lattice volume = 1202.137 Å³
Magnetization: 0.0000 μB (376.0000 up, 376.0000 down)
Absolute magnetization: 25.0143 μB (∫|ρ↑−ρ↓|, with the PAW one-centre terms)
E sigma→0 (E₀):  -187080.093827 eV

That rival above the lowest order, polymorph S420. It is the closest among the orders that fit one supercell with the lowest, kept their moments before the hybrid and differ from it in the fitted pairs' alignments. The hybrid's difference is rounded to a hundredth of a meV
functional  meV a primitive cell
r²SCAN+U    0.014
HSE06       0.010

No Monte Carlo for polymorph S420, as the fit doesn't determine the couplings: it misses an order that is left out by over two fifths of the rms energy
range of the orders' energies, a spin, over k_B (K): 130

The lowest order after its own relaxation in r²SCAN+U+D4, polymorph S420
state         atoms  volume (Å³ an atom)  space group  E (eV)        gap (eV)  moments (μB)
lowest order  42     14.299               P1           -93710.23564  1.925     V +1.54,+1.57,+1.53,-1.56,+1.57,+1.57



Our DFT code, the lowest of the runs with spin–orbit coupling, polymorph S420. Fully relativistic potentials give this energy a zero of its own.
  R²SCAN+U gives a shell that isn't half full too little orbital moment, in an f shell by several times, so its orbital and total
  moments here are unreliable
Magnetization: |M| = 7.9977 μB,  M = (+7.9977, +0.0001, +0.0001) μB
E sigma→0 (E₀):  -93597.343646 eV
--- Hubbard shell moments (per corrected site; Tr N in electrons; μ in μ_B) ---
  shell 0 (V): Tr N=3.1002  μ_S=(+1.9869, -0.0001, -0.0000)  μ_L=(-0.0330, -0.0001, +0.0090)  μ=(+1.9540, -0.0002, +0.0090)
  shell 1 (V): Tr N=3.1401  μ_S=(+2.0052, -0.0000, -0.0002)  μ_L=(-0.0276, +0.0011, +0.0156)  μ=(+1.9775, +0.0010, +0.0154)
  shell 2 (V): Tr N=3.1427  μ_S=(+1.9758, -0.0000, +0.0000)  μ_L=(-0.0310, -0.0004, -0.0005)  μ=(+1.9448, -0.0004, -0.0004)
  shell 3 (V): Tr N=3.1366  μ_S=(-1.9711, -0.0000, +0.0001)  μ_L=(+0.0298, -0.0010, -0.0105)  μ=(-1.9413, -0.0010, -0.0104)
  shell 4 (V): Tr N=3.1419  μ_S=(+2.0035, +0.0000, +0.0002)  μ_L=(-0.0281, -0.0004, -0.0154)  μ=(+1.9753, -0.0003, -0.0153)
  (the other shells' lines are left out)

Our DFT code, high-frequency dielectric response in HSE06, polymorph S420
The run gave no tensor, so it sets no share of exact exchange, and the final method is HSE06+D4.

On the structure relaxed in HSE06+D4, polymorph S420 (42 atoms, P1, 13.93 Å³ an atom). The gaps are between the points of a coarse k-mesh, and so are upper limits
method and order          E (eV)        gap (eV)  net moment (μB)  moments (μB)
HSE06+D4, lowest order    -93549.47987  2.446     8.0              V +1.48,+1.52,+1.46,-1.48,+1.51,+1.51
HSE06+D4, parallel spins  -93549.39736  2.437     12.0             V +1.50,+1.52,+1.46,+1.52,+1.52,+1.51

The lowest order's own cell after that relaxation, and its moments over 0.3 μB, polymorph S420
a =   6.2532  -0.0021   0.0218  (Å; length 6.253)
b =  -1.5401   8.7903  -0.0278  (Å; length 8.924)
c =  -2.5619  -1.7209  10.6398  (Å; length 11.078)
element  fractional position   moment (μB)
V        0.1821 0.6216 0.0766  +1.48
V        0.0329 0.9113 0.1757  +1.51
V        0.6476 0.8137 0.8756  +1.46
V        0.6717 0.6170 0.0542  -1.48
V        0.5571 0.9089 0.1776  +1.51
V        0.1478 0.7999 0.8849  +1.51

Starting structure, polymorph F3 (state F3-8), from a relaxation in r²SCAN+rVV10 that didn't meet its tolerances
atoms  volume (Å³ an atom)
63     14.031

Our DFT code, linear response in r²SCAN+U, polymorph F3, in a first state, with U in = V 4.0 eV, cell repeated 1×1×1
Crystal: 63 atoms, lattice volume = 883.959 Å³
V (atom 39 and its equivalents): n₀ = 3.2063, χ₀ = -0.2298 eV⁻¹, χ = -0.1167 eV⁻¹, U = 4.214 eV
V (atom 40 and its equivalents): n₀ = 3.1540, χ₀ = -0.2099 eV⁻¹, χ = -0.1098 eV⁻¹, U = 4.344 eV
V (atom 41 and its equivalents): n₀ = 3.2080, χ₀ = -0.2280 eV⁻¹, χ = -0.1165 eV⁻¹, U = 4.199 eV
V (atom 42 and its equivalents): n₀ = 3.1513, χ₀ = -0.2084 eV⁻¹, χ = -0.1096 eV⁻¹, U = 4.323 eV
V (atom 43 and its equivalents): n₀ = 3.1085, χ₀ = -0.2044 eV⁻¹, χ = -0.1077 eV⁻¹, U = 4.390 eV
V (atom 44 and its equivalents): n₀ = 3.2095, χ₀ = -0.2279 eV⁻¹, χ = -0.1164 eV⁻¹, U = 4.203 eV
V (atom 45 and its equivalents): n₀ = 3.1518, χ₀ = -0.2123 eV⁻¹, χ = -0.1103 eV⁻¹, U = 4.351 eV
V (atom 46 and its equivalents): n₀ = 3.1381, χ₀ = -0.2134 eV⁻¹, χ = -0.1104 eV⁻¹, U = 4.368 eV
(the other sites' lines are left out, though they count in each element's mean)

Our DFT code, linear response in r²SCAN+U, polymorph F3, in the lowest state of the search below, with U in = V 4.39 eV, cell repeated 1×1×1
Crystal: 63 atoms, lattice volume = 883.959 Å³
V (atom 39 and its equivalents): n₀ = 3.1911, χ₀ = -0.2253 eV⁻¹, χ = -0.1158 eV⁻¹, U = 4.199 eV
V (atom 40 and its equivalents): n₀ = 3.1398, χ₀ = -0.2053 eV⁻¹, χ = -0.1088 eV⁻¹, U = 4.320 eV
V (atom 41 and its equivalents): n₀ = 3.1930, χ₀ = -0.2236 eV⁻¹, χ = -0.1155 eV⁻¹, U = 4.183 eV
V (atom 42 and its equivalents): n₀ = 3.1371, χ₀ = -0.2038 eV⁻¹, χ = -0.1086 eV⁻¹, U = 4.300 eV
V (atom 43 and its equivalents): n₀ = 3.0945, χ₀ = -0.1998 eV⁻¹, χ = -0.1067 eV⁻¹, U = 4.366 eV
V (atom 44 and its equivalents): n₀ = 3.1944, χ₀ = -0.2234 eV⁻¹, χ = -0.1154 eV⁻¹, U = 4.188 eV
V (atom 45 and its equivalents): n₀ = 3.1376, χ₀ = -0.2074 eV⁻¹, χ = -0.1093 eV⁻¹, U = 4.324 eV
V (atom 46 and its equivalents): n₀ = 3.1236, χ₀ = -0.2087 eV⁻¹, χ = -0.1094 eV⁻¹, U = 4.345 eV
(the other sites' lines are left out, though they count in each element's mean)



Occupation-matrix control in r²SCAN+U, polymorph F3, V with 0 electrons on eight of the cell's nine V ions, over which the whole cell's energy is shared, while the others start as they last ended: 1 of 1 starts converged (the shell has 1 high-spin filling), and the lowest 1 are listed. Heights are counted from the state that the search began with, which lies below them all
start           above lowest (eV an ion)  gap (eV)  moments (μB)
↑ none, ↓ none  0.0831                    0.00      V |m| 0.01 to 1.54

Occupation-matrix control in r²SCAN+U, polymorph F3, V with 1 electrons on one of the cell's nine V ions, over which the whole cell's energy is shared, while the others start as they last ended: 5 of 5 starts converged (the shell has 5 high-spin fillings), and the lowest 5 are listed
start            above lowest (eV an ion)  gap (eV)  moments (μB)
↑ xy, ↓ none     0.0000                    0.00      V |m| 0.82 to 1.55
↑ x2-y2, ↓ none  0.0000                    0.00      V |m| 0.82 to 1.55
↑ xz, ↓ none     0.0001                    0.00      V |m| 0.82 to 1.55
↑ z2, ↓ none     0.0002                    0.00      V |m| 0.82 to 1.55
↑ yz, ↓ none     0.2954                    0.00      V |m| 0.84 to 1.54

Our DFT code, U-ramping in r²SCAN+U, polymorph F3 (some columns)
ramp step   1: up U = 0.0000 eV  F+E_penalty+E_count = -140580.49985915 eV  (n_scf = 36, accepted)
ramp step   2: up U = 0.2500 eV  F+E_penalty+E_count = -140579.11965042 eV  (n_scf = 18, accepted)
ramp step   3: up U = 0.5000 eV  F+E_penalty+E_count = -140577.76356452 eV  (n_scf = 19, accepted)
ramp step   4: up U = 1.0000 eV  F+E_penalty+E_count = -140575.10875702 eV  (n_scf = 23, accepted)
ramp step   5: up U = 1.5000 eV  F+E_penalty+E_count = -140572.51507492 eV  (n_scf = 24, accepted)
ramp step   6: up U = 2.2500 eV  F+E_penalty+E_count = -140568.71687806 eV  (n_scf = 27, accepted)
ramp step   7: up U = 3.0000 eV  F+E_penalty+E_count = -140565.01399480 eV  (n_scf = 30, accepted)
ramp step   8: up U = 3.7500 eV  F+E_penalty+E_count = -140561.39718944 eV  (n_scf = 31, accepted)
ramp step   9: up U = 4.3900 eV  F+E_penalty+E_count = -140558.37499396 eV  (n_scf = 33, accepted)

The routes to the ground state at that U, polymorph F3. Each is named for its start, which the run is free to leave. The fillings tried have the nominal charge's count of electrons, or one within an electron of it. Where none of them beat the state that the search began with, an element's lowest filling is that state's
route                          E (eV)         gap (eV)  moments (μB)
lowest of all                  -140558.38082  0.0       V |m| 0.82 to 1.54
each element's lowest filling  -140558.37496  0.0       V |m| 0.82 to 1.54
Our code's search              -140558.38082  0.0       V |m| 0.82 to 1.54
U-ramping                      -140558.37499  0.0       V |m| 0.82 to 1.55

Unlike fillings after relaxation of the cell and atoms in r²SCAN+U+D4, polymorph F3. The spin orders are calculated on filling 1
state      atoms  volume (Å³ an atom)  space group  E (eV)         gap (eV)  moments (μB)
filling 1  63     14.215               P1           -140564.62963  0.0       V |m| 0.84 to 1.58
filling 2  63     14.214               P1           -140563.95001  0.0       V |m| 0.00 to 1.58
filling 3  63     14.257               P1           -140564.4482   0.0       V |m| 0.81 to 1.59

The same in HSE06+D4, polymorph F3
state      E (eV)         gap (eV)  moments (μB)
filling 1  -140323.9174   0.0       V |m| 0.78 to 1.55
filling 3  -140323.75161  0.0       V |m| 0.76 to 1.56
filling 2  -140323.41005  0.0       V |m| 0.02 to 1.55

The primitive cell to which the supercells and wavevectors below refer, and its spins, polymorph F3
a =   9.5583  -0.0027  -0.0007  (Å; length 9.558)
b =  -1.5954   9.9045  -0.0117  (Å; length 10.032)
c =  -3.1840  -4.9731   9.4662  (Å; length 11.157)
element  fractional position   moment (μB)
V        0.5057 0.5130 0.7614  +1.55
V        0.3630 0.7544 0.7088  +1.57
V        0.8396 0.5110 0.7593  +1.56
V        0.6954 0.7525 0.7094  +1.58
V        0.5864 0.9359 0.2873  +1.57
V        0.1706 0.5116 0.7596  +1.56
V        0.0271 0.7502 0.7077  +1.58
V        0.8751 0.3066 0.4717  +1.55
V        0.0982 0.7467 0.4226  +0.84




Our DFT code, HSE06, polymorph F3, the lowest order, run in supercell 101/011/002
Crystal: 126 atoms, lattice volume = 1791.102 Å³
Magnetization: 0.0000 μB (564.0000 up, 564.0000 down)
Absolute magnetization: 35.8111 μB (∫|ρ↑−ρ↓|, with the PAW one-centre terms)
E sigma→0 (E₀):  -280620.509170 eV

Our DFT code, HSE06, polymorph F3, a rival (uududuudu in 100/010/001), run in supercell 101/011/002
Crystal: 126 atoms, lattice volume = 1791.102 Å³
Magnetization: 10.0000 μB (569.0000 up, 559.0000 down)
Absolute magnetization: 35.8571 μB (∫|ρ↑−ρ↓|, with the PAW one-centre terms)
E sigma→0 (E₀):  -280620.523813 eV




The lowest order after its own relaxation in r²SCAN+U+D4, polymorph F3. A supercell has its own k-mesh, so this energy doesn't compare with the primitive cell's
state         atoms  volume (Å³ an atom)  space group  E (eV)       gap (eV)  moments (μB)
lowest order  126    14.218               P1           -281128.806  0.284     V |m| 0.82 to 1.58



Our DFT code, the lowest of the runs with spin–orbit coupling, polymorph F3. Fully relativistic potentials give this energy a zero of its own.
  R²SCAN+U gives a shell that isn't half full too little orbital moment, in an f shell by several times, so its orbital and total
  moments here are unreliable
Magnetization: |M| = 0.0000 μB,  M = (+0.0000, -0.0000, +0.0000) μB
E sigma→0 (E₀):  -280790.323314 eV
--- Hubbard shell moments (per corrected site; Tr N in electrons; μ in μ_B) ---
  shell 0 (V): Tr N=3.1698  μ_S=(+0.3817, +1.8659, +0.5769)  μ_L=(-0.0066, -0.0328, -0.0145)  μ=(+0.3750, +1.8331, +0.5624)
  shell 1 (V): Tr N=3.1109  μ_S=(-0.3797, -1.8560, -0.5739)  μ_L=(+0.0085, +0.0335, +0.0121)  μ=(-0.3712, -1.8225, -0.5618)
  shell 2 (V): Tr N=3.1687  μ_S=(-0.3817, -1.8656, -0.5769)  μ_L=(+0.0081, +0.0332, +0.0148)  μ=(-0.3736, -1.8325, -0.5621)
  shell 3 (V): Tr N=3.1089  μ_S=(-0.3805, -1.8603, -0.5752)  μ_L=(+0.0070, +0.0331, +0.0126)  μ=(-0.3735, -1.8272, -0.5626)
  shell 4 (V): Tr N=3.0699  μ_S=(-0.3818, -1.8664, -0.5771)  μ_L=(+0.0098, +0.0268, +0.0043)  μ=(-0.3720, -1.8396, -0.5728)
  (the other shells' lines are left out)

Our DFT code, high-frequency dielectric response in HSE06, polymorph F3
The run gave no tensor, so it sets no share of exact exchange, and the final method is HSE06+D4.


